# HSE06 under pressure for F1-1: SrLi2ThO4

Its self-consistent runs, the preliminary ones and those for corrections included. Energies and band edges depend on the cutoff and k-points, and different programs and functionals share no zero. A gap that is reported also takes in k-points off these meshes
| Program | Functional | Cutoff (eV) | Cell | Å³/atom | k-points | Energy (eV) | Band edges on its mesh (eV) | Pressure (GPa) | Largest force (eV/Å) |
| --- | --- | --- | --- | --- | --- | --- | --- | --- | --- |
| Our DFT code | r2scan+rvv10 | 500 | Li4Sr2Th2O8 | 12.860 | 101 | −38983.81733 | 8.1707 12.7236 | −0.224 | 0.0014 |
| Our DFT code | r2scan+rvv10 | 500 | Li4Sr2Th2O8 | 12.989 | 101 | −38983.80017 | 8.0452 12.5605 | −1.352 | 0.0019 |
| Our DFT code | r2scan+rvv10 | 500 | Li4Sr2Th2O8 | 12.989 | 101 | −38983.80611 | 8.0415 12.5439 | −1.130 | 0.0022 |
| Our DFT code | r2scan+rvv10 | 500 | Li4Sr2Th2O8 | 12.989 | 101 | −38983.80072 | 8.0631 12.5727 | −1.339 | 0.0019 |
| Our DFT code | r2scan+rvv10 | 500 | Li4Sr2Th2O8 | 12.860 | 101 | −38983.81105 | 8.1703 12.7271 | −0.438 | 0.0020 |
| Our DFT code | r2scan+rvv10 | 500 | Li4Sr2Th2O8 | 12.860 | 101 | −38983.80883 | 8.1557 12.7157 | −0.269 | 0.0027 |
| Our DFT code | r2scan+rvv10 | 500 | Li4Sr2Th2O8 | 12.860 | 101 | −38983.80945 | 8.1528 12.7280 | −0.250 | 0.0009 |
| Our DFT code | r2scan+rvv10 | 500 | Li4Sr2Th2O8 | 12.605 | 101 | −38983.79712 | 8.4198 13.0661 | 1.742 | 0.0018 |
| Our DFT code | r2scan+rvv10 | 500 | Li4Sr2Th2O8 | 13.119 | 101 | −38983.78937 | 7.9245 12.3868 | −2.037 | 0.0023 |
| Our DFT code | r2scan+rvv10 | 500 | Li4Sr2Th2O8 | 12.605 | 101 | −38983.79706 | 8.4201 13.0671 | 1.728 | 0.0010 |
| Our DFT code | r2scan+rvv10 | 500 | Li4Sr2Th2O8 | 13.119 | 101 | −38983.78946 | 7.9239 12.3864 | −2.025 | 0.0024 |
| Our DFT code | hse06 | 500 | Li4Sr2Th2O8 | 12.860 | 19 | −38947.82849 | 7.4600 13.0479 |  |  |
| Our DFT code | r2scan+rvv10 | 500 | Li4Sr2Th2O8 | 12.605 | 26 | −38983.79702 | 8.4201 13.0671 |  |  |
| Our DFT code | r2scan+rvv10 | 500 | Li4Sr2Th2O8 | 12.860 | 26 | −38983.81732 | 8.1708 12.7236 |  |  |
| Our DFT code | r2scan+rvv10 | 500 | Li4Sr2Th2O8 | 13.119 | 26 | −38983.78943 | 7.9240 12.3864 |  |  |
| Our DFT code | hse06 | 500 | Li4Sr2Th2O8 | 12.605 | 19 | −38947.78581 | 7.7063 13.3962 |  |  |
| Our DFT code | hse06 | 500 | Li4Sr2Th2O8 | 12.860 | 19 | −38947.83136 | 7.4599 13.0492 |  |  |
| Our DFT code | hse06 | 500 | Li4Sr2Th2O8 | 13.119 | 19 | −38947.82858 | 7.2162 12.7085 |  |  |
